# A search for the whole electrode reaction for S1: VXe2Se3N

Its self-consistent runs, the preliminary ones and those for corrections included. Energies and band edges depend on the cutoff and k-points, and different programs and functionals share no zero
| Program | Functional | Cutoff (eV) | Cell | Å³/atom | k-points | Energy (eV) | Pressure (GPa) | Largest force (eV/Å) |
| --- | --- | --- | --- | --- | --- | --- | --- | --- |
| VASP | r2scan+rvv10 (spin) | 500 | Xe4 | 72.610 | 8 | −93.58586 |  | 0.0000 |
| VASP | r2scan+rvv10 | 600 | Xe4 | 57.810 | 4 | −93.69033 | −0.002 | 0.0000 |
| VASP | r2scan+rvv10 | 600 | Xe4 | 57.743 | 8 | −93.69119 | −0.000 | 0.0000 |
| VASP | r2scan+rvv10 | 600 | Xe4 | 57.743 | 16 | −93.69341 | −0.006 | 0.0000 |
| VASP | r2scan+rvv10 (spin) | 500 | V1N1 | 8.549 | 32 | −27.64671 |  | 0.0000 |
| VASP | r2scan+rvv10 | 600 | V1N1 | 8.445 | 96 | −27.66914 | −0.159 | 0.0000 |
| VASP | r2scan+rvv10 (spin) | 500 | V1N1 | 8.445 | 192 | −27.64930 |  | 0.0000 |
| VASP | r2scan+rvv10 | 500 | V1N1 | 8.445 | 192 | −27.64930 |  | 0.0000 |
| VASP | r2scan+rvv10 (spin) | 500 | V2N2 | 8.445 | 256 | −55.29806 |  | 0.0007 |
| VASP | r2scan+rvv10 (spin) | 500 | V2N2 | 8.445 | 96 | −55.29824 |  | 0.0000 |
| VASP | r2scan+rvv10 (spin) | 500 | V2N2 | 8.445 | 228 | −55.29691 |  | 0.0009 |
| VASP | r2scan+rvv10 | 600 | V1N1 | 8.445 | 462 | −27.66888 | −0.023 | 0.0000 |
| VASP | r2scan+rvv10 (spin) | 500 | V1N1 | 8.681 | 20 | −27.23704 |  | 0.0000 |
| VASP | r2scan+rvv10 (spin) | 600 | V1N1 | 8.552 | 47 | −27.27027 | 0.491 | 0.0000 |
| VASP | r2scan+rvv10 (spin) | 600 | V1N1 | 8.553 | 47 | −27.27023 | 0.419 | 0.0000 |
| VASP | r2scan+rvv10 | 500 | V1N1 | 8.552 | 84 | −27.24618 |  | 0.0000 |
| VASP | r2scan+rvv10 (spin) | 500 | V1N1 | 8.552 | 84 | −27.24618 |  | 0.0000 |
| VASP | r2scan+rvv10 (spin) | 500 | V2N2 | 8.552 | 144 | −54.69642 |  | 0.0000 |
| VASP | r2scan+rvv10 (spin) | 500 | V1N1 | 8.552 | 104 | −27.24408 |  | 0.0000 |
| VASP | r2scan+rvv10 (spin) | 500 | V2N2 | 8.552 | 144 | −54.69268 |  | 0.0000 |
| VASP | r2scan+rvv10 (spin) | 600 | V2N2 | 8.845 | 32 | −54.79828 | 0.092 | 0.0000 |
| VASP | r2scan+rvv10 (spin) | 600 | V2N2 | 8.845 | 275 | −54.79463 | 0.436 | 0.0000 |
| VASP | r2scan+rvv10 (spin) | 500 | Li2Se1 | 17.959 | 10 | −26.54861 |  | 0.0000 |
| VASP | r2scan+rvv10 | 600 | Li2Se1 | 17.710 | 8 | −26.54874 | −0.004 | 0.0000 |
| VASP | r2scan+rvv10 | 600 | Li2Se1 | 17.710 | 20 | −26.55889 | −0.231 | 0.0000 |
| VASP | r2scan+rvv10 (spin) | 500 | V6N3 | 10.395 | 13 | −131.99504 |  | 0.1354 |
| VASP | r2scan+rvv10 | 600 | V6N3 | 10.278 | 18 | −132.08112 | 0.012 | 0.0158 |
| VASP | r2scan+rvv10 (spin) | 500 | V6N3 | 10.278 | 44 | −131.97020 |  | 0.0894 |
| VASP | r2scan+rvv10 | 500 | V6N3 | 10.278 | 44 | −131.97019 |  | 0.0892 |
| VASP | r2scan+rvv10 (spin) | 500 | V6N3 | 10.278 | 44 | −131.97019 |  | 0.0879 |
| VASP | r2scan+rvv10 (spin) | 500 | V6N3 | 10.278 | 100 | −131.97017 |  | 0.0893 |
| VASP | r2scan+rvv10 | 600 | V6N3 | 10.278 | 70 | −132.09812 | 0.024 | 0.0546 |
| VASP | r2scan+rvv10 (spin) | 500 | Li14V2N8 | 9.062 | 8 | −182.73970 |  | 0.1623 |
| VASP | r2scan+rvv10 | 600 | Li14V2N8 | 9.035 | 7 | −182.85741 | 0.012 | 0.0044 |
| VASP | r2scan+rvv10 | 600 | Li14V2N8 | 9.035 | 18 | −182.85854 | 0.007 | 0.0041 |
